# Thermal expansion and heat capacity: Cs3K4Hg9Au2Cl27, polymorph S52

The nominal charges in Cs3K4Hg9Au2Cl27 are Cs +1, K +1, Hg +2, Au +1 and Cl -1.

Thermal expansion and heat capacity of polymorph S52, from harmonic phonons in the learned potential
| At 300 K | Value | Error bar | The bar covers |
| --- | --- | --- | --- |
| Volume expansion, first order (10⁻⁶/K) | 118.3 | ±16.4 | supercell, mesh and strain |
| Grüneisen parameter, αBV/Cv | 1.14 | ±0.18 | supercell, mesh and strain |
| Cp (J/(K mol of atoms)) | 25.19 | ±0.37 | supercell, mesh and strain; the expansion's bar |
| Vibrational entropy (J/(K mol of atoms)) | 47.03 | ±0.01 | supercell, mesh and strain |
| Static bulk modulus (GPa) | 13.3 | ±0.1 | supercell, mesh and strain |
| Cp (J/(g K)) | 0.305 | ±0.005 | supercell, mesh and strain; the expansion's bar |
| Debye temperature of the hot limit, from the mean square frequency (K) | 298 | not calculated | nothing |

Linear expansion of S52 at 300 K, to first order (10⁻⁶/K)
| Run | Along a | Along b | Along c | Least principal value | Middle | Greatest |
| --- | --- | --- | --- | --- | --- | --- |
| Main | 8.4 | 49.4 | 72.6 | −13.8 | 52.5 | 79.6 |
| Repeated with other settings | 43.7 | 35.8 | 69.8 | −3.5 | 36.5 | 101.7 |

Against temperature
| T (K) | Volume expansion, first order (10⁻⁶/K) | Volume expansion, quasi-harmonic over volume (10⁻⁶/K) | Cp, first order (J/(g K)) | Bulk modulus, quasi-harmonic over volume (GPa) |
| --- | --- | --- | --- | --- |
| 100 | 105.0 | none | 0.234 | none |
| 200 | 115.8 | none | 0.286 | none |
| 300 | 118.3 | none | 0.305 | none |
| 400 | 119.2 | none | 0.317 | none |

Sources of the error bar on the first-order volume expansion of S52, added in quadrature
| Source | Arithmetic | Change (10⁻⁶/K) |
| --- | --- | --- |
| supercell, mesh and strain | 134.63 − 118.26 | 16.37 |

Limits and warnings
No bar covers anharmonicity beyond the quasi-harmonic level or the functional's error.
For S52 the route over volume gave too little to compare with, so the expansion's bar lacks the two theories' difference, which may be its largest part.
In S52 55% of the rms force at 300 K isn't harmonic, so its values at that temperature and above are rough.
No separate long-range electric term is added to the phonons, so the splitting of longitudinal from transverse optical modes is missing at Γ and rough near it.
Values above room temperature assume that the phase survives.

Wall time and hardware
The relaxation and the phonons at rest, under strain and at each volume, with their tests, in the learned potential, for S52 (45 atoms in the cell): 43 s on one H100 and 20 CPU cores, both shared with up to five other calculations.
